# Excerpts of the DFT runs: Ca3Sc2P4O16

Calculated with VASP (r²SCAN+rVV10).

The nominal charges in Ca3Sc2P4O16 are Ca +2, Sc +3, P +5 and O -2.

VASP, the last line of OSZICAR for every state that had DFT:
polymorph F1, state F1-1, 50 atoms: 1 F= -.53860702E+03 E0= -.53860702E+03  d E =-.101849E-38
    E0 / atoms = -538.60702 / 50 = -10.77214 eV
polymorph F2, state F2-1, 50 atoms: 1 F= -.53854341E+03 E0= -.53854341E+03  d E =-.287025E-33
    E0 / atoms = -538.54341 / 50 = -10.77087 eV
polymorph F3, state F3-1, 25 atoms: 1 F= -.26918901E+03 E0= -.26918901E+03  d E =-.211463E-44
    E0 / atoms = -269.18901 / 25 = -10.76756 eV
polymorph S9, state S9, 50 atoms: 1 F= -.53834703E+03 E0= -.53834703E+03  d E =-.103649E-10
    E0 / atoms = -538.34703 / 50 = -10.76694 eV
polymorph S19, state S19, 50 atoms: 1 F= -.53813043E+03 E0= -.53813043E+03  d E =-.624923E-11
    E0 / atoms = -538.13043 / 50 = -10.76261 eV
polymorph S16, state S16, 50 atoms: 1 F= -.53809818E+03 E0= -.53809818E+03  d E =-.810252E-31
    E0 / atoms = -538.09818 / 50 = -10.76196 eV
polymorph S20, state S20, 50 atoms: 1 F= -.53807320E+03 E0= -.53807320E+03  d E =-.426513E-49
    E0 / atoms = -538.07320 / 50 = -10.76146 eV
polymorph S23, state S23, 50 atoms: 1 F= -.53804250E+03 E0= -.53804250E+03  d E =-.155110E-26
    E0 / atoms = -538.04250 / 50 = -10.76085 eV
polymorph S25, state S25, 50 atoms: 1 F= -.53799026E+03 E0= -.53799026E+03  d E =-.113723E-20
    E0 / atoms = -537.99026 / 50 = -10.75981 eV
polymorph F1, state F1-SQS, 50 atoms: 1 F= -.53717412E+03 E0= -.53717412E+03  d E =-.310769E-36
    E0 / atoms = -537.17412 / 50 = -10.74348 eV
polymorph S521, state S521, 25 atoms: 1 F= -.26838179E+03 E0= -.26838179E+03  d E =-.156575E-14
    E0 / atoms = -268.38179 / 25 = -10.73527 eV

VASP's OSZICAR for state F1-1:
       N       E                     dE             d eps       ncg     rms          rms(c)
DAV:   1    -0.538665862181E+03   -0.53867E+03   -0.10002E+01 11816   0.183E+01    0.336E+00
DAV:   2    -0.538610490936E+03    0.55371E-01   -0.93045E-01 13232   0.649E+00    0.275E+00
DAV:   3    -0.538608222244E+03    0.22687E-02   -0.14684E-01 14104   0.178E+00    0.234E+00
DAV:   4    -0.538608287559E+03   -0.65314E-04   -0.25034E-02 12960   0.931E-01    0.270E-01
DAV:   5    -0.538606961653E+03    0.13259E-02   -0.71970E-03 13536   0.485E-01    0.195E-01
DAV:   6    -0.538607035263E+03   -0.73610E-04   -0.21991E-03 13376   0.241E-01    0.614E-02
DAV:   7    -0.538607016124E+03    0.19139E-04   -0.15755E-04 10576   0.742E-02    0.354E-02
DAV:   8    -0.538607015894E+03    0.23036E-06   -0.65633E-05  7984   0.504E-02
   1 F= -.53860702E+03 E0= -.53860702E+03  d E =-.101849E-38

VASP's OUTCAR for state F1-1, positions and forces, with the atoms in the order O O O O O O O O O O O O O O O O O O O O O O O O O O O O O O O O P P P P P P P P Ca Ca Ca Ca Ca Ca Sc Sc Sc Sc:
 POSITION                                       TOTAL-FORCE (eV/Angst)
 -----------------------------------------------------------------------------------
      2.99289      2.29447      6.31254        -0.003651     -0.007490      0.009091
      0.90511      4.39492      6.30400        -0.001735      0.009046      0.014738
      2.45875      7.70805      5.36901         0.005816     -0.029953     -0.019872
      0.97549      3.77697      3.09463        -0.008660     -0.002009      0.012334
      2.23515      2.96683     14.55074        -0.009001     -0.017751     -0.015820
      4.67457      6.14112      1.27847        -0.009500     -0.000455     -0.009239
      0.69894      1.96359      4.65354        -0.003706      0.012009     -0.015571
      3.05313      5.43556      4.38853         0.008041      0.013264     -0.005248
      3.20209      0.19416      1.04622        -0.007423      0.012037     -0.003420
      4.00255      9.02345      7.82880        -0.012244      0.017156     -0.001296
      4.34282      7.56829      3.79631        -0.022552      0.002711      0.008271
      0.32796      1.44891      2.22890         0.008308      0.004602      0.005621
      2.05947      7.09541      2.88160         0.001219     -0.006108      0.013614
      3.56418      2.89168      3.43492        -0.001554     -0.008092      0.000970
      3.89340      4.87479      7.88072         0.019006     -0.005982     -0.006096
      4.11959      3.95844      0.36177         0.012805      0.003285     -0.001098
      4.67064      6.84718     13.71061         0.003883     -0.004666      0.003965
      3.37235      1.00302     13.56262        -0.004620      0.000628      0.013828
      4.71270      3.83154     12.77482         0.010760     -0.008305     -0.013245
      2.19377      7.94459      9.76704         0.005854     -0.008740      0.009583
      5.20467      6.74899      6.98795        -0.000902     -0.027424      0.005160
      4.61025      3.22821     10.29702         0.006061     -0.000931      0.014236
      3.43923      5.95506     10.70831        -0.003118      0.008440     -0.000446
      0.75838      1.66118     11.86183        -0.000699      0.016316     -0.001552
      1.37856      5.24209      8.61806        -0.006609      0.004163     -0.009663
      1.55944      4.85075      0.08172        -0.002011      0.011193      0.006700
      1.85788      3.87652     11.40412        -0.014332     -0.003015     -0.004672
      2.39290      2.42590      8.82201         0.004808     -0.007589     -0.017589
      4.28810      8.26448     11.11197        -0.012715     -0.002990      0.001120
      2.15972      7.41198     12.23869         0.003005     -0.001702     -0.010194
      1.56072      9.31683     14.82790         0.002635     -0.003763     -0.000723
      1.16457      0.86243      7.39615         0.025286      0.014557      0.004248
      0.38365      5.27378      7.44258        -0.001053      0.002805     -0.004524
      2.51193      1.55360      7.56723        -0.008970     -0.008965      0.003347
      2.94644      6.95558      4.14086         0.002781      0.020579      0.007670
      5.04581      2.51465      3.32155         0.006761     -0.001800      0.009765
      2.49535      1.45964     14.71982         0.012673     -0.001424     -0.002527
      5.00011      5.19375      0.10444        -0.001386     -0.008010      0.001331
      0.50898      3.16964     11.61194         0.002540     -0.001668      0.000093
      3.00089      7.41240     10.94001        -0.002470      0.005292     -0.004769
      2.71421      7.07193      7.64806        -0.004706      0.004104     -0.001030
      5.16820      8.73326      5.76625         0.000098      0.000848     -0.002184
      2.75627      4.76476      2.05390         0.004730      0.009098      0.000441
      4.86126      2.95129     14.88267        -0.003377      0.003707     -0.003510
      2.84713      5.18614     13.12382         0.001727      0.000881      0.002076
      0.12741      0.99962      9.51206        -0.006112      0.000096     -0.000371
      2.14322      3.55714      4.97279        -0.001603     -0.000120      0.001297
      5.28865      7.94315      2.02053         0.002745      0.000215      0.006092
      5.42120      8.56471     12.81606        -0.001697     -0.004208     -0.000973
      2.90265      4.25545      9.61781         0.004864     -0.003873      0.000040
 -----------------------------------------------------------------------------------
    total drift:                                0.000094      0.000930      0.001347
